# Phonons of CaScCrF8 in DFT: Ca3Sc2Cr2S3F18

Calculated with VASP (r²SCAN+rVV10) and phonopy.

## The displacements

| Run | Atom | Displacement (Å) | Energy above the undisplaced cell (meV) | Restoring force over displacement (eV/Å²) | Electronic steps |
| --- | --- | --- | --- | --- | --- |
| 1 | F 1 | 0.0071 −0.0114 0.0148 | 1.55 | 3.555 | 20 |
| 2 | F 1 | −0.0071 −0.0114 −0.0148 | 2.81 | 9.601 | 21 |
| 3 | F 1 | 0.0139 0.0000 −0.0144 | 2.26 | 8.090 | 20 |
| 4 | F 4 | 0.0071 −0.0114 0.0148 | 3.73 | 15.494 | 20 |
| 5 | F 4 | −0.0071 −0.0114 −0.0148 | 2.63 | 10.070 | 20 |
| 6 | F 4 | 0.0139 0.0000 −0.0144 | 2.82 | 11.011 | 20 |
| 7 | F 7 | 0.0071 −0.0114 0.0148 | 2.11 | 6.899 | 20 |
| 8 | F 7 | −0.0071 −0.0114 −0.0148 | 1.59 | 4.893 | 20 |
| 9 | F 7 | 0.0139 0.0000 −0.0144 | 2.23 | 7.574 | 21 |
| 10 | F 22 | 0.0071 −0.0114 0.0148 | 2.61 | 9.919 | 20 |
| 11 | F 22 | −0.0071 −0.0114 −0.0148 | 1.79 | 5.790 | 20 |
| 12 | F 22 | 0.0139 0.0000 −0.0144 | 1.86 | 5.778 | 20 |
| 13 | Ca 49 | 0.0071 −0.0114 0.0148 | 2.31 | 8.501 | 21 |
| 14 | Ca 49 | 0.0139 0.0000 −0.0144 | 2.43 | 8.868 | 20 |
| 15 | Sc 55 | 0.0071 −0.0114 0.0148 | 4.63 | 19.146 | 20 |
| 16 | Sc 55 | 0.0139 0.0000 −0.0144 | 4.35 | 18.502 | 20 |
| 17 | Cr 61 | 0.0071 −0.0114 0.0148 | 6.29 | 28.718 | 20 |
| 18 | Cr 61 | 0.0139 0.0000 −0.0144 | 6.31 | 28.431 | 20 |
| 19 | F 1 | −0.0071 0.0114 −0.0148 | 1.19 | 3.607 | 20 |
| 20 | F 1 | 0.0071 0.0114 0.0148 | 2.29 | 9.299 | 20 |
| 21 | F 1 | −0.0139 0.0000 0.0144 | 2.30 | 8.169 | 20 |
| 22 | F 4 | −0.0071 0.0114 −0.0148 | 3.75 | 15.344 | 20 |
| 23 | F 4 | 0.0071 0.0114 0.0148 | 2.63 | 9.678 | 21 |
| 24 | F 4 | −0.0139 0.0000 0.0144 | 2.85 | 10.795 | 20 |
| 25 | F 7 | −0.0071 0.0114 −0.0148 | 2.02 | 7.172 | 20 |
| 26 | F 7 | 0.0071 0.0114 0.0148 | 1.68 | 4.862 | 21 |
| 27 | F 7 | −0.0139 0.0000 0.0144 | 2.10 | 7.519 | 21 |
| 28 | F 22 | −0.0071 0.0114 −0.0148 | 2.77 | 10.401 | 20 |
| 29 | F 22 | 0.0071 0.0114 0.0148 | 1.80 | 5.638 | 20 |
| 30 | F 22 | −0.0139 0.0000 0.0144 | 1.76 | 5.782 | 20 |
| 31 | Ca 49 | −0.0071 0.0114 −0.0148 | 2.39 | 8.480 | 20 |
| 32 | Sc 55 | −0.0071 0.0114 −0.0148 | 4.36 | 19.327 | 20 |
| 33 | Cr 61 | −0.0071 0.0114 −0.0148 | 6.55 | 28.937 | 21 |
| 34 | Ca 49 | −0.0139 0.0000 0.0144 | 2.43 | 8.860 | 21 |
| 35 | Sc 55 | −0.0139 0.0000 0.0144 | 4.35 | 18.500 | 20 |
| 36 | Cr 61 | −0.0139 0.0000 0.0144 | 6.31 | 28.405 | 21 |

## The run that the report quotes

```
DAV:  14    -0.640345395063E+03    0.92590E-02   -0.48706E-02  2624   0.142E+00    0.351E-01
DAV:  15    -0.640347227590E+03   -0.18325E-02   -0.13609E-02  2576   0.677E-01    0.155E-01
DAV:  16    -0.640347375394E+03   -0.14780E-03   -0.25674E-03  2600   0.362E-01    0.103E-01
DAV:  17    -0.640347571262E+03   -0.19587E-03   -0.83937E-04  2632   0.152E-01    0.463E-02
DAV:  18    -0.640347563456E+03    0.78057E-05   -0.19037E-04  2632   0.820E-02    0.272E-02
DAV:  19    -0.640347556723E+03    0.67327E-05   -0.52877E-05  2240   0.494E-02    0.105E-02
DAV:  20    -0.640347555210E+03    0.15138E-05   -0.17986E-05  1760   0.261E-02
   1 F= -.64034756E+03 E0= -.64034756E+03  d E =-.141801E-24  mag=    18.0000
```

```
  FREE ENERGIE OF THE ION-ELECTRON SYSTEM (eV)
  ---------------------------------------------------
  free  energy   TOTEN  =      -640.34755521 eV

  energy  without entropy=     -640.34755521  energy(sigma->0) =     -640.34755521
 POSITION                                       TOTAL-FORCE (eV/Angst)
 -----------------------------------------------------------------------------------
      1.31829     -5.54962     -1.78008        -0.007025     -0.030777      0.029191
      1.31829     -5.54962     -8.90040        -0.002660      0.017791      0.000295
      8.17779     -5.54962     -1.78008         0.003326      0.019782      0.000752
      0.00000     -6.98414     -7.00934         0.001132      0.001039     -0.009541
      6.85950     -6.98414      0.11098         0.000746     -0.000209     -0.004180
      6.85950     -6.98414     -7.00934         0.013201     -0.009409      0.143412
      1.35332     -8.29970     -1.78008         0.033136     -0.059600      0.024457
      4.78307     -2.82505     -1.78008        -0.003149     -0.000093     -0.001891
      4.78307     -2.82505     -8.90040        -0.009252      0.008040     -0.002284
      1.35332     -2.64961     -5.34024        -0.004264      0.002724     -0.003289
      4.78307     -8.12426     -5.34024         0.005386      0.002201     -0.004658
      1.35332     -2.64961      1.78008        -0.012605     -0.004988     -0.004168
      1.31829     -5.39969     -5.34024         0.002583     -0.012048     -0.003804
      8.17779     -5.39969      1.78008         0.001549     -0.015796     -0.000044
      1.31829     -5.39969      1.78008         0.000097     -0.026121     -0.002828
     -0.00000     -3.96517     -0.11098         0.001072      0.001667      0.011111
      0.00000     -3.96517     -7.23130        -0.004952      0.007424     -0.008949
      6.85950     -3.96517     -0.11098         0.000746      0.000723      0.003573
     -1.31829     -5.39969     -5.34024        -0.004155     -0.010992     -0.007635
      5.54121     -5.39969      1.78008         0.000423     -0.016669     -0.000884
      5.54121     -5.39969     -5.34024         0.001175     -0.025362     -0.003130
      3.42975     -4.15322      3.09829        -0.000155     -0.014988      0.009430
      3.42975     -4.15322     -4.02203         0.000114     -0.003491      0.001718
      3.42975     -4.15322    -11.14235        -0.004034      0.008731     -0.010448
      2.07643     -8.12426      1.78008        -0.007663      0.006320     -0.004226
      2.07643     -8.12426     -5.34024         0.014321     -0.004480      0.000385
      5.50618     -2.64961     -5.34024         0.004799     -0.000834      0.001603
      5.50618     -8.29970     -8.90040         0.017077     -0.031560      0.028249
      2.07643     -2.82505     -1.78008         0.006234      0.001983      0.001282
      5.50618     -8.29970     -1.78008        -0.003019      0.002219      0.000899
      5.54121     -5.54962     -8.90040         0.107037     -0.103783      0.028195
     -1.31829     -5.54962     -8.90040        -0.006588      0.025624     -0.001210
      5.54121     -5.54962     -1.78008        -0.000755      0.016647     -0.001006
      0.00000     -1.32144     -0.46187        -0.001857      0.009925      0.002982
      3.42975     -6.79609     -0.46187        -0.007288     -0.002258      0.000386
      3.42975     -6.79609     -7.58219        -0.002595     -0.002199      0.005363
     -0.00000     -6.98414     -3.67114         0.011684     -0.031997      0.125893
      3.42975     -1.50948     -3.67114        -0.001367     -0.001018      0.001084
      6.85950     -6.98414     -3.67114        -0.001620     -0.005054     -0.007698
      0.00000     -3.96517     -3.44918         0.003114      0.011218     -0.008562
      3.42975     -9.43983     -3.44918        -0.000951      0.004982      0.004021
      6.85950     -3.96517     -3.44918         0.001730      0.000242     -0.000939
      3.42975     -6.79609      4.02203         0.001070      0.009013     -0.003454
      3.42975     -6.79609     -3.09829         0.001935     -0.003312      0.002830
      3.42975     -6.79609    -10.21861        -0.005731     -0.002192     -0.002370
      3.42975     -4.15322      0.46187         0.001889     -0.013303     -0.007262
      3.42975     -4.15322     -6.65845         0.000795     -0.001586      0.000726
      6.85950     -9.62787     -6.65845         0.002225      0.010993     -0.009617
      3.42975     -4.84073      5.34024        -0.008485     -0.032382     -0.011009
      3.42975     -4.84073     -1.78008        -0.006222      0.001674     -0.001137
      3.42975     -4.84073     -8.90040         0.029097     -0.015148      0.000344
      3.42975     -6.10858      1.78008         0.005713      0.008417      0.004385
      3.42975     -6.10858     -5.34024        -0.010800      0.007704     -0.001863
      3.42975     -6.10858    -12.46056         0.008106     -0.004919      0.008636
      0.00000     -8.09327     -5.34024        -0.003609      0.048300      0.043010
      3.42975     -2.61862     -5.34024        -0.000570      0.007352      0.000186
      6.85950     -8.09327     -5.34024         0.000317     -0.019446      0.068414
      0.00000     -2.85604     -1.78008        -0.005604     -0.038423     -0.007546
      3.42975     -8.33069     -1.78008         0.046042     -0.015427     -0.005032
      6.85950     -2.85604     -1.78008        -0.008323      0.003731     -0.008031
      0.00713     -6.86352     -1.76527        -0.199273      0.320236     -0.428651
      3.42975     -1.37748     -1.78008         0.003958     -0.011820      0.004553
      6.85950     -6.85213     -1.78008         0.003859     -0.010598      0.005536
      0.00000     -4.09718     -5.34024         0.006281     -0.013050      0.022121
      3.42975     -9.57183     -5.34024        -0.009402      0.005209     -0.003914
      6.85950     -4.09718     -5.34024         0.002008      0.023420     -0.003763
 -----------------------------------------------------------------------------------
    total drift:                                0.000807     -0.003009      0.010558
```

## Frequencies at the wave vectors that the supercell holds, in THz

(−0.333, −0.333, 0.333): 2.12 2.38 2.47 3.23 3.45 3.61 3.80 3.97 4.13 4.31 4.35 4.61 4.63 4.84 5.26 5.41 5.54 5.73 5.74 5.87 6.23 6.32 6.42 6.48 6.53 6.83 7.09 7.21 7.23 7.67 7.73 7.87 8.18 8.39 8.87 8.94 9.01 9.13 9.24 9.36 9.73 9.75 10.02 10.11 10.43 10.53 11.22 11.39 12.07 12.26 12.58 12.94 13.07 13.11 13.53 13.75 13.94 14.73 16.41 16.66 17.45 17.95 18.49 18.67 19.35 19.42

Further known sources of error: the phonons' missing dipole–dipole term.
